# A shear to the peak of the stress for S1: TiRe6Si2O18

Its self-consistent runs, the preliminary ones and those for corrections included. Energies and band edges depend on the cutoff and k-points, and different programs and functionals share no zero. A gap that is reported also takes in k-points off these meshes
| Program | Functional | Cutoff (eV) | Cell | Å³/atom | k-points | Energy (eV) | Band edges on its mesh (eV) | Pressure (GPa) | Largest force (eV/Å) |
| --- | --- | --- | --- | --- | --- | --- | --- | --- | --- |
| Our DFT code | r2scan+rvv10 | 500 | Ti1Re6Si2O18 | 9.506 | 18 | −79287.93442 | 14.3819 14.5700 | −0.002 | 0.0096 |
| Our DFT code | r2scan+rvv10 | 500 | Ti1Re6Si2O18 | 9.506 | 35 | −79287.93471 | 14.3817 14.5703 | −0.003 | 0.0083 |
| Our DFT code | r2scan+rvv10 | 500 | Ti1Re6Si2O18 | 9.506 | 25 | −79287.93476 | 14.3625 14.5845 | −0.003 | 0.0084 |
| Our DFT code | r2scan+rvv10 | 500 | Ti1Re6Si2O18 | 9.506 | 82 | −79287.90419 | 14.3823 14.5647 | 0.037 | 0.0018 |
| Our DFT code | r2scan+rvv10 | 500 | Ti1Re6Si2O18 | 9.601 | 82 | −79287.86215 | 14.2037 14.3568 | −3.089 | 0.0010 |
| Our DFT code | r2scan+rvv10 | 500 | Ti1Re6Si2O18 | 9.601 | 82 | −79287.86193 | 14.2037 14.3577 | −3.090 | 0.0005 |
| Our DFT code | r2scan+rvv10 | 500 | Ti1Re6Si2O18 | 9.601 | 82 | −79287.86611 | 14.1471 14.3311 | −3.048 | 0.0002 |
| Our DFT code | r2scan+rvv10 | 500 | Ti1Re6Si2O18 | 9.506 | 82 | −79287.89811 | 14.3821 14.5496 | 0.044 | 0.0009 |
| Our DFT code | r2scan+rvv10 | 500 | Ti1Re6Si2O18 | 9.506 | 82 | −79287.88467 | 14.3830 14.5634 | 0.068 | 0.0007 |
| Our DFT code | r2scan+rvv10 | 500 | Ti1Re6Si2O18 | 9.507 | 82 | −79287.90531 | 14.3789 14.5681 | 0.001 | 0.0008 |
| Our DFT code | r2scan+rvv10 | 500 | Ti1Re6Si2O18 | 9.510 | 82 | −79287.46467 | 14.3833 14.5707 | 0.569 | 0.0014 |
| Our DFT code | r2scan+rvv10 | 500 | Ti1Re6Si2O18 | 9.528 | 82 | −79287.46600 | 14.3375 14.5233 | −0.014 | 0.0004 |
| Our DFT code | r2scan+rvv10 | 500 | Ti1Re6Si2O18 | 9.556 | 82 | −79286.13066 | 14.3332 14.4912 | 1.259 | 0.0117 |
| Our DFT code | r2scan+rvv10 | 500 | Ti1Re6Si2O18 | 9.594 | 82 | −79286.13655 | 14.2347 14.3909 | 0.055 | 0.0083 |
| Our DFT code | r2scan+rvv10 | 500 | Ti1Re6Si2O18 | 9.659 | 82 | −79284.89677 | 14.0611 14.2637 | 0.612 | 0.0059 |
| Our DFT code | r2scan+rvv10 | 500 | Ti1Re6Si2O18 | 9.689 | 82 | −79285.73122 | 13.8882 14.2865 | −1.972 | 0.0034 |
| Our DFT code | r2scan+rvv10 | 500 | Ti1Re6Si2O18 | 9.635 | 82 | −79286.23111 | 13.9899 14.5176 | −1.380 | 0.0095 |
| Our DFT code | r2scan+rvv10 | 500 | Ti1Re6Si2O18 | 9.563 | 82 | −79286.40832 | 14.1522 14.7815 | 0.204 | 0.0026 |
| Our DFT code | r2scan+rvv10 | 500 | Ti1Re6Si2O18 | 9.568 | 82 | −79286.40856 | 14.1379 14.7641 | 0.046 | 0.0106 |
| Our DFT code | r2scan+rvv10 | 500 | Ti1Re6Si2O18 | 9.570 | 82 | −79286.40848 | 14.1345 14.7604 | −0.006 | 0.0104 |
| Our DFT code | r2scan+rvv10 | 500 | Ti1Re6Si2O18 | 9.561 | 82 | −79286.89655 | 14.2757 14.4517 | −0.173 | 0.0058 |
| Our DFT code | r2scan+rvv10 | 500 | Ti1Re6Si2O18 | 9.556 | 82 | −79286.89730 | 14.2882 14.4662 | −0.009 | 0.0071 |
| Our DFT code | r2scan+rvv10 | 500 | Ti1Re6Si2O18 | 9.626 | 82 | −79285.23193 | 14.2284 14.3454 | 0.703 | 0.0044 |
| Our DFT code | r2scan+rvv10 | 500 | Ti1Re6Si2O18 | 9.652 | 82 | −79285.23770 | 14.1596 14.2808 | −0.024 | 0.0044 |
| Our DFT code | r2scan+rvv10 | 500 | Ti1Re6Si2O18 | 9.653 | 82 | −79285.23685 | 14.1483 14.2730 | −0.071 | 0.0092 |
| Our DFT code | r2scan+rvv10 | 500 | Ti1Re6Si2O18 | 9.624 | 82 | −79285.69776 | 14.1877 14.3294 | −0.065 | 0.0018 |
| Our DFT code | r2scan+rvv10 | 500 | Ti1Re6Si2O18 | 9.683 | 82 | −79285.13715 | 13.9654 14.2175 | −0.572 | 0.0024 |
| Our DFT code | r2scan+rvv10 | 500 | Ti1Re6Si2O18 | 9.681 | 82 | −79285.84538 | 13.8712 14.3130 | −2.103 | 0.0107 |
| Our DFT code | r2scan+rvv10 | 500 | Ti1Re6Si2O18 | 9.625 | 82 | −79286.23430 | 14.0045 14.5582 | −1.179 | 0.0021 |
| Our DFT code | r2scan+rvv10 | 500 | Ti1Re6Si2O18 | 9.571 | 82 | −79286.31122 | 14.1402 14.7587 | 0.198 | 0.0127 |
| Our DFT code | r2scan+rvv10 | 500 | Ti1Re6Si2O18 | 9.578 | 82 | −79286.31176 | 14.1219 14.7337 | −0.018 | 0.0028 |
